# A shear to the peak of the stress for O5: Mg3Ga2B4O12

Its self-consistent runs, the preliminary ones and those for corrections included. Energies and band edges depend on the cutoff and k-points, and different programs and functionals share no zero. A gap that is reported also takes in k-points off these meshes
| Program | Functional | Cutoff (eV) | Cell | Å³/atom | k-points | Energy (eV) | Band edges on its mesh (eV) | Pressure (GPa) | Largest force (eV/Å) |
| --- | --- | --- | --- | --- | --- | --- | --- | --- | --- |
| Our DFT code | r2scan+rvv10 | 500 | Mg3Ga2B4O12 | 8.838 | 14 | −20825.26441 | 6.7416 11.8445 | 0.000 | 0.0006 |
| Our DFT code | r2scan+rvv10 | 500 | Mg3Ga2B4O12 | 8.838 | 44 | −20825.26449 | 6.7788 11.8445 | 0.000 | 0.0006 |
| Our DFT code | r2scan+rvv10 | 500 | Mg3Ga2B4O12 | 8.838 | 52 | −20825.25937 | 6.7772 11.8443 | 0.026 | 0.0017 |
| Our DFT code | r2scan+rvv10 | 500 | Mg3Ga2B4O12 | 8.926 | 52 | −20825.23575 | 6.6324 11.6530 | −1.867 | 0.0007 |
| Our DFT code | r2scan+rvv10 | 500 | Mg3Ga2B4O12 | 8.926 | 52 | −20825.23976 | 6.6382 11.6549 | −1.869 | 0.0016 |
| Our DFT code | r2scan+rvv10 | 500 | Mg3Ga2B4O12 | 8.926 | 52 | −20825.24639 | 6.6624 11.6356 | −1.181 | 0.0007 |
| Our DFT code | r2scan+rvv10 | 500 | Mg3Ga2B4O12 | 8.838 | 52 | −20825.25333 | 6.7766 11.8444 | 0.019 | 0.0010 |
| Our DFT code | r2scan+rvv10 | 500 | Mg3Ga2B4O12 | 8.838 | 52 | −20825.25602 | 6.7749 11.8450 | 0.043 | 0.0008 |
| Our DFT code | r2scan+rvv10 | 500 | Mg3Ga2B4O12 | 8.839 | 52 | −20825.25956 | 6.7756 11.8414 | −0.001 | 0.0010 |
| Our DFT code | r2scan+rvv10 | 500 | Mg3Ga2B4O12 | 8.839 | 52 | −20825.25956 | 6.7756 11.8414 | −0.001 | 0.0011 |
| Our DFT code | r2scan+rvv10 | 500 | Mg3Ga2B4O12 | 8.844 | 52 | −20825.18567 | 6.7532 11.8359 | 0.266 | 0.0003 |
| Our DFT code | r2scan+rvv10 | 500 | Mg3Ga2B4O12 | 8.861 | 52 | −20825.18612 | 6.7295 11.7968 | −0.005 | 0.0007 |
| Our DFT code | r2scan+rvv10 | 500 | Mg3Ga2B4O12 | 8.889 | 52 | −20824.96068 | 6.6235 11.7358 | 0.594 | 0.0014 |
| Our DFT code | r2scan+rvv10 | 500 | Mg3Ga2B4O12 | 8.925 | 52 | −20824.96305 | 6.5680 11.6502 | 0.033 | 0.0018 |
| Our DFT code | r2scan+rvv10 | 500 | Mg3Ga2B4O12 | 8.928 | 52 | −20824.96318 | 6.5638 11.6441 | −0.003 | 0.0003 |
| Our DFT code | r2scan+rvv10 | 500 | Mg3Ga2B4O12 | 8.996 | 52 | −20824.64119 | 6.2984 11.4655 | 0.888 | 0.0067 |
| Our DFT code | r2scan+rvv10 | 500 | Mg3Ga2B4O12 | 9.050 | 52 | −20824.64895 | 6.1994 11.3404 | 0.195 | 0.0015 |
| Our DFT code | r2scan+rvv10 | 500 | Mg3Ga2B4O12 | 9.067 | 52 | −20824.64995 | 6.1692 11.3025 | 0.005 | 0.0041 |
| Our DFT code | r2scan+rvv10 | 500 | Mg3Ga2B4O12 | 9.207 | 52 | −20824.40427 | 6.2654 10.9832 | 1.360 | 0.0082 |
| Our DFT code | r2scan+rvv10 | 500 | Mg3Ga2B4O12 | 9.290 | 52 | −20824.41572 | 6.1807 10.8124 | 0.261 | 0.0045 |
| Our DFT code | r2scan+rvv10 | 500 | Mg3Ga2B4O12 | 9.314 | 52 | −20824.41714 | 6.1588 10.7635 | 0.019 | 0.0044 |
| Our DFT code | r2scan+rvv10 | 500 | Mg3Ga2B4O12 | 9.317 | 52 | −20824.41719 | 6.1557 10.7581 | −0.014 | 0.0097 |
| Our DFT code | r2scan+rvv10 | 500 | Mg3Ga2B4O12 | 9.317 | 52 | −20824.41713 | 6.1566 10.7597 | 0.008 | 0.0095 |
| Our DFT code | r2scan+rvv10 | 500 | Mg3Ga2B4O12 | 8.997 | 52 | −20824.81129 | 6.3867 11.4775 | −0.191 | 0.0052 |
| Our DFT code | r2scan+rvv10 | 500 | Mg3Ga2B4O12 | 8.986 | 52 | −20824.81118 | 6.4027 11.5019 | −0.013 | 0.0124 |
| Our DFT code | r2scan+rvv10 | 500 | Mg3Ga2B4O12 | 9.137 | 52 | −20824.50532 | 6.1714 11.1329 | 0.634 | 0.0059 |
| Our DFT code | r2scan+rvv10 | 500 | Mg3Ga2B4O12 | 9.179 | 52 | −20824.50873 | 6.1314 11.0437 | 0.110 | 0.0030 |
| Our DFT code | r2scan+rvv10 | 500 | Mg3Ga2B4O12 | 9.188 | 52 | −20824.50905 | 6.1246 11.0231 | 0.011 | 0.0016 |
| Our DFT code | r2scan+rvv10 | 500 | Mg3Ga2B4O12 | 8.957 | 52 | −20824.88958 | 6.4908 11.5730 | −0.057 | 0.0113 |
| Our DFT code | r2scan+rvv10 | 500 | Mg3Ga2B4O12 | 8.954 | 52 | −20824.88959 | 6.4933 11.5827 | 0.004 | 0.0065 |
